# Excerpts of the DFT runs: AgB3PbF12

Calculated with VASP (r²SCAN+rVV10).

The nominal charges in AgB3PbF12 are Ag +1, B +3, Pb +2 and F -1.

VASP, the last line of OSZICAR for every state that had DFT:
polymorph S26, state S26, 34 atoms: 1 F= -.35599720E+03 E0= -.35599720E+03  d E =-.371203-108
    E0 / atoms = -355.99720 / 34 = -10.47051 eV
polymorph S1, state S1, 34 atoms: 1 F= -.35592923E+03 E0= -.35592923E+03  d E =-.121303E-11
    E0 / atoms = -355.92923 / 34 = -10.46851 eV
polymorph S1, state S2, 34 atoms: 1 F= -.35592831E+03 E0= -.35592831E+03  d E =-.737270E-11
    E0 / atoms = -355.92831 / 34 = -10.46848 eV
polymorph S14, state S14, 34 atoms: 1 F= -.35589861E+03 E0= -.35589861E+03  d E =-.143824-103
    E0 / atoms = -355.89861 / 34 = -10.46761 eV
polymorph S9, state S9, 34 atoms: 1 F= -.35588357E+03 E0= -.35588357E+03  d E =-.201617-127
    E0 / atoms = -355.88357 / 34 = -10.46716 eV
polymorph F3, state S6, 34 atoms: 1 F= -.35588255E+03 E0= -.35588255E+03  d E =-.208049E-74
    E0 / atoms = -355.88255 / 34 = -10.46713 eV
polymorph F2, state S5, 34 atoms: 1 F= -.35579261E+03 E0= -.35579261E+03  d E =-.121383-106
    E0 / atoms = -355.79261 / 34 = -10.46449 eV
polymorph S13, state S13, 34 atoms: 1 F= -.35573430E+03 E0= -.35573430E+03  d E =-.226963-109
    E0 / atoms = -355.73430 / 34 = -10.46277 eV
polymorph S16, state S16, 34 atoms: 1 F= -.35572444E+03 E0= -.35572444E+03  d E =-.448128-138
    E0 / atoms = -355.72444 / 34 = -10.46248 eV
polymorph F1, state F1-1, 34 atoms: 1 F= -.35571175E+03 E0= -.35571175E+03  d E =-.166991E-81
    E0 / atoms = -355.71175 / 34 = -10.46211 eV
polymorph S25, state S25, 34 atoms: 1 F= -.35570211E+03 E0= -.35570211E+03  d E =-.294826-130
    E0 / atoms = -355.70211 / 34 = -10.46183 eV
polymorph S27, state S27, 34 atoms: 1 F= -.35569538E+03 E0= -.35569538E+03  d E =-.685211-149
    E0 / atoms = -355.69538 / 34 = -10.46163 eV
polymorph S11, state S11, 34 atoms: 1 F= -.35566698E+03 E0= -.35566698E+03  d E =-.107200E-13
    E0 / atoms = -355.66698 / 34 = -10.46079 eV
polymorph S212, state S212, 34 atoms: 1 F= -.35565049E+03 E0= -.35565049E+03  d E =-.120898E-44
    E0 / atoms = -355.65049 / 34 = -10.46031 eV
polymorph S101, state S101, 34 atoms: 1 F= -.35564421E+03 E0= -.35564421E+03  d E =-.102580E-44
    E0 / atoms = -355.64421 / 34 = -10.46012 eV
polymorph S23, state S23, 34 atoms: 1 F= -.35562331E+03 E0= -.35562331E+03  d E =-.120976E-66
    E0 / atoms = -355.62331 / 34 = -10.45951 eV
polymorph S32, state S32, 34 atoms: 1 F= -.35559521E+03 E0= -.35559521E+03  d E =-.928781-127
    E0 / atoms = -355.59521 / 34 = -10.45868 eV
polymorph S183, state S183, 34 atoms: 1 F= -.35555308E+03 E0= -.35555308E+03  d E =-.212850E-17
    E0 / atoms = -355.55308 / 34 = -10.45744 eV
polymorph S260, state S241, 34 atoms: 1 F= -.35547421E+03 E0= -.35547421E+03  d E =-.571738E-51
    E0 / atoms = -355.47421 / 34 = -10.45512 eV
polymorph S260, state S260, 34 atoms: 1 F= -.35547181E+03 E0= -.35547181E+03  d E =-.465956E-74
    E0 / atoms = -355.47181 / 34 = -10.45505 eV
polymorph S262, state S262, 34 atoms: 1 F= -.35543498E+03 E0= -.35543498E+03  d E =-.107175E-36
    E0 / atoms = -355.43498 / 34 = -10.45397 eV
polymorph F2, state F2-SQS, 34 atoms: 1 F= -.35535133E+03 E0= -.35535133E+03  d E =-.323582-112
    E0 / atoms = -355.35133 / 34 = -10.45151 eV
polymorph F1, state F1-SQS, 34 atoms: 1 F= -.35532214E+03 E0= -.35532214E+03  d E =-.942458E-65
    E0 / atoms = -355.32214 / 34 = -10.45065 eV
The same for the competing phases that are in no reaction up to 1200 K:
F2Pb (a lone molecule), 3 atoms: 1 F= -.66285182E+02 E0= -.66285182E+02  d E =-.146229E-42
    E0 / atoms = -66.28518 / 3 = -22.09506 eV
AgF (a lone molecule), 2 atoms: 1 F= -.21106276E+02 E0= -.21106276E+02  d E =-.124927E-23
    E0 / atoms = -21.10628 / 2 = -10.55314 eV

VASP's OSZICAR for state S1:
       N       E                     dE             d eps       ncg     rms          rms(c)
DAV:   1    -0.355976372076E+03   -0.35598E+03   -0.46129E+00  7260   0.139E+01    0.204E+00
DAV:   2    -0.355930972015E+03    0.45400E-01   -0.47473E-01 10650   0.387E+00    0.105E+00
DAV:   3    -0.355929023998E+03    0.19480E-02   -0.62815E-02 10005   0.125E+00    0.492E-01
DAV:   4    -0.355929561925E+03   -0.53793E-03   -0.90833E-03 10230   0.704E-01    0.187E-01
DAV:   5    -0.355929162466E+03    0.39946E-03   -0.15804E-03 10995   0.236E-01    0.374E-02
DAV:   6    -0.355929220096E+03   -0.57630E-04   -0.30853E-04 10605   0.902E-02    0.247E-02
DAV:   7    -0.355929229226E+03   -0.91305E-05   -0.27274E-05  7650   0.373E-02
   1 F= -.35592923E+03 E0= -.35592923E+03  d E =-.722337E-34

VASP's OUTCAR for state S1, positions and forces, with the atoms in the order B B B B B B F F F F F F F F F F F F F F F F F F F F F F F F Ag Ag Pb Pb:
 POSITION                                       TOTAL-FORCE (eV/Angst)
 -----------------------------------------------------------------------------------
      0.82621     -4.49920     -3.08149        -0.001287      0.000764      0.000114
      1.37244     -4.58805     -7.06757         0.004352     -0.002607     -0.001066
     -2.30044     -4.58142     -5.56600        -0.000718     -0.000908      0.000046
     -5.29778     -1.42851     -4.76138         0.001287      0.000764     -0.000114
     -5.84400     -1.51736     -0.77530        -0.004352     -0.002607      0.001066
     -2.17112     -1.51074     -2.27687         0.000718     -0.000908     -0.000046
     -7.01033     -1.83629     -0.03087         0.015699      0.008006     -0.015683
     -0.91207     -1.32420     -1.65222        -0.008071     -0.001407      0.000266
     -5.35420     -1.31265     -6.17690        -0.000315      0.001487     -0.006413
     -2.00621     -1.52154     -3.66381         0.000269      0.001260      0.004175
     -0.33394     -1.48777     -7.75672        -0.008749      0.000145     -0.001770
      2.28207     -1.44690     -4.25586        -0.004185      0.001254      0.003157
      2.53877     -4.90698     -7.81200        -0.015699      0.008006      0.015683
     -1.79967     -5.82206     -6.00102        -0.005827      0.005910      0.002073
      0.88264     -4.38334     -1.66597         0.000315      0.001487      0.006413
     -3.55949     -4.39489     -6.19065         0.008071     -0.001407     -0.000266
     -4.13763     -4.55846     -0.08615         0.008749      0.000145      0.001770
     -6.75363     -4.51759     -3.58701         0.004185      0.001254     -0.003157
      1.56121     -3.32894     -6.47524        -0.002057     -0.015112     -0.011242
     -1.44098     -3.55344     -5.93827         0.000105     -0.006024     -0.004032
      0.14077     -3.38316     -3.56646        -0.005170      0.002177     -0.000738
     -2.46535     -4.59223     -4.17906        -0.000269      0.001260     -0.004175
      1.18863     -5.55556     -6.08324         0.008456      0.009085     -0.005458
      0.15949     -5.67174     -3.42358        -0.004835     -0.003933      0.001804
     -5.66020     -2.48487     -1.75963        -0.008456      0.009085      0.005458
     -2.67190     -2.75137     -1.84185         0.005827      0.005910     -0.002073
     -4.63106     -2.60105     -4.41929         0.004835     -0.003933     -0.001804
     -3.03058     -0.48276     -1.90460        -0.000105     -0.006024      0.004032
     -6.03278     -0.25825     -1.36763         0.002057     -0.015112      0.011242
     -4.61233     -0.31247     -4.27641         0.005170      0.002177      0.000738
     -8.49082     -6.08523     -0.01570        -0.000606     -0.000984      0.004836
      4.01925     -3.01454     -7.82717         0.000606     -0.000984     -0.004836
     -4.43771     -4.55078     -2.60429         0.001094      0.000888     -0.001886
     -0.03385     -1.48009     -5.23858        -0.001094      0.000888      0.001886
 -----------------------------------------------------------------------------------
    total drift:                                0.000023     -0.009869     -0.000027
